# Thermoelectric transport: LuTa3SeBr22, polymorph S6

The nominal charges in LuTa3SeBr22 are Lu +3, Ta +5, Se +4 and Br -1.

Seebeck coefficient from the bands alone at 300 K, by net doping, for S6 with a gap of 3.35 eV, in μV/K (VASP, r²SCAN without spin–orbit coupling; BoltzTraP2; ± is the largest change with a tenth of the k-points left out)
| State | Carriers | 10¹⁸ per cm³ | 10¹⁹ | 10²⁰ | 10¹⁹, with the rate following the density of states |
| --- | --- | --- | --- | --- | --- |
| S6 | holes (too heavy for band transport) | +674 | +476 ± 2 | +279 | +430 |
| S6 | electrons | −555 | −356 ± 1 | −160 | −339 |

No power factor or zT
Neither is given for holes and electrons, since their scattering wasn't calculated.
